# The removal of an element for F1: KSe5Br3N4O3

Its self-consistent runs, the preliminary ones and those for corrections included. Energies and band edges depend on the cutoff and k-points, and different programs and functionals share no zero
| Program | Functional | Cutoff (eV) | Cell | Å³/atom | k-points | Energy (eV) | Pressure (GPa) | Largest force (eV/Å) |
| --- | --- | --- | --- | --- | --- | --- | --- | --- |
| VASP | r2scan+rvv10 (spin) | 500 | K2Se10Br6O6 | 37.537 | 6 | −284.22817 |  | 0.1723 |
| VASP | r2scan+rvv10 | 600 | K2Se10Br6O6 | 32.082 | 6 | −284.45951 | −0.004 | 0.0216 |
| VASP | r2scan+rvv10 | 600 | K2Se10Br6O6 | 32.072 | 7 | −284.46095 | 0.002 | 0.0028 |
| VASP | r2scan+rvv10 (spin) | 500 | K2Se10Br6O6 | 33.955 | 6 | −284.32392 |  | 0.1061 |
| VASP | r2scan+rvv10 | 600 | K2Se10Br6O6 | 32.134 | 4 | −284.45747 | −0.004 | 0.0364 |
| VASP | r2scan+rvv10 | 600 | K2Se10Br6O6 | 32.120 | 4 | −284.45760 | −0.003 | 0.0126 |
| VASP | r2scan+rvv10 | 600 | K2Se10Br6O6 | 32.057 | 19 | −284.46105 | −0.000 | 0.0024 |
| VASP | r2scan+rvv10 (spin) | 500 | Se8O16 | 15.414 | 7 | −223.52324 |  | 0.1769 |
| VASP | r2scan+rvv10 | 600 | Se8O16 | 14.462 | 5 | −223.63395 | 0.028 | 0.0123 |
| VASP | r2scan+rvv10 | 600 | Se8O16 | 14.462 | 12 | −223.63981 | 0.015 | 0.0177 |
| VASP | r2scan+rvv10 (spin) | 500 | K2Se1Br6 | 32.068 | 3 | −117.97140 |  | 0.0354 |
| VASP | r2scan+rvv10 | 600 | K2Se1Br6 | 30.701 | 3 | −118.00262 | 0.041 | 0.0062 |
| VASP | r2scan+rvv10 | 600 | K2Se1Br6 | 30.701 | 8 | −117.99000 | 0.078 | 0.0184 |
| VASP | r2scan+rvv10 | 600 | K2Se10Br6O6 | 32.057 | 10 | −284.46106 | 0.008 | 0.0026 |
